# Thermoelectric transport: MnV3Pd2F21, polymorph S165

The nominal charges in MnV3Pd2F21 are Mn +2, V +5, Pd +2 and F -1.

Seebeck coefficient from the bands alone at 300 K, by net doping, for S165 with a gap of 0.55 eV, across which heat excites carriers that cancel in it, in μV/K (VASP, r²SCAN+U without spin–orbit coupling; BoltzTraP2; ± is the largest change with a tenth of the k-points left out)
| State | Carriers | 10¹⁸ per cm³ | 10¹⁹ | 10²⁰ | 10¹⁹, with the rate following the density of states |
| --- | --- | --- | --- | --- | --- |
| S165 | holes (too heavy for band transport) | +678 | +480 ± 1 | +282 | +437 |

Flat bands
The electrons of S165 have a mass over 30, so a band's Seebeck coefficient doesn't apply to them.

Spins
U − J is 2.5 eV on V d, as fixed by matching half of HSE06's gap in this compound; 2.5 eV on Mn d, as fixed by matching half of HSE06's gap in this compound; 2.5 eV on Pd d, as fixed by matching half of HSE06's gap in this compound. The moments were started parallel, as in the lowest of the calculated orders that fit this cell, and the cell ended with 5.0 μB. That state is kept at every temperature. That parts the two spins' edges by 13 meV for holes and 89 meV for electrons. Once heat disorders the moments both spins would count alike, which can double a band's effective density of states and add up to (k/e) ln 2 to the size of its Seebeck coefficient.

No power factor or zT
Neither is given for holes and electrons, since their scattering wasn't calculated.
